# A search for the easiest hydrolysis for F2-1: KY6AgAuBr21

Its self-consistent runs, the preliminary ones and those for corrections included. Energies and band edges depend on the cutoff and k-points, and different programs and functionals share no zero
| Program | Functional | Cutoff (eV) | Cell | Å³/atom | k-points | Energy (eV) | Pressure (GPa) | Largest force (eV/Å) |
| --- | --- | --- | --- | --- | --- | --- | --- | --- |
| VASP | r2scan+rvv10 (spin) | 500 | Ag1Br1 | 24.320 | 10 | −32.67743 |  | 0.0000 |
| VASP | r2scan+rvv10 | 600 | Ag1Br1 | 23.739 | 8 | −32.68647 | 0.018 | 0.0000 |
| VASP | r2scan+rvv10 | 600 | Ag1Br1 | 23.739 | 22 | −32.70513 | −0.200 | 0.0000 |
| VASP | r2scan+rvv10 (spin) | 500 | Y2Br6 | 37.447 | 10 | −135.58333 |  | 0.0166 |
| VASP | r2scan+rvv10 | 600 | Y2Br6 | 34.638 | 8 | −135.63744 | −0.008 | 0.0019 |
| VASP | r2scan+rvv10 | 600 | Y2Br6 | 34.638 | 27 | −135.64186 | −0.003 | 0.0033 |
| VASP | r2scan+rvv10 (spin) | 500 | Ag2Au2Br8 | 29.422 | 9 | −244.30902 |  | 0.1347 |
| VASP | r2scan+rvv10 | 600 | Ag2Au2Br8 | 27.607 | 9 | −244.44621 | −0.007 | 0.0087 |
| VASP | r2scan+rvv10 | 600 | Ag2Au2Br8 | 27.607 | 40 | −244.44725 | 0.019 | 0.0120 |
| VASP | r2scan+rvv10 | 600 | Ag2Au2Br8 | 27.607 | 31 | −244.44721 | 0.020 | 0.0120 |
| VASP | r2scan+rvv10 | 600 | O1H2 | 650.000 | 1 | −15.06425 | −0.002 | 0.0013 |
| VASP | r2scan+rvv10 | 600 | O1H2 | 650.000 | 1 | −15.06427 | −0.002 | 0.0012 |
| VASP | r2scan+rvv10 | 600 | H1Br1 | 975.000 | 1 | −16.70240 | −0.000 | 0.0005 |
| VASP | r2scan+rvv10 (spin) | 500 | Y4H8Br4O8 | 12.792 | 8 | −259.33793 |  | 0.2468 |
| VASP | r2scan+rvv10 | 600 | Y4H8Br4O8 | 12.548 | 6 | −259.41223 | 0.035 | 0.0065 |
| VASP | r2scan+rvv10 | 600 | Y4H8Br4O8 | 12.548 | 22 | −259.41622 | −0.031 | 0.0070 |
| VASP | r2scan+rvv10 (spin) | 500 | Ag2Br2 | 24.278 | 22 | −65.35922 |  | 0.0236 |
| VASP | r2scan+rvv10 | 600 | Ag2Br2 | 23.610 | 14 | −65.40734 | 0.035 | 0.0174 |
| VASP | r2scan+rvv10 | 600 | Ag2Br2 | 23.610 | 67 | −65.41058 | 0.064 | 0.0176 |
| VASP | r2scan+rvv10 (spin) | 500 | K4Au4Br16 | 33.150 | 5 | −459.35281 |  | 0.0366 |
| VASP | r2scan+rvv10 | 600 | K4Au4Br16 | 31.246 | 4 | −459.49268 | 0.007 | 0.0033 |
| VASP | r2scan+rvv10 | 600 | K4Au4Br16 | 31.302 | 5 | −459.49542 | 0.011 | 0.0013 |
| VASP | r2scan+rvv10 | 600 | K4Au4Br16 | 31.302 | 16 | −459.49356 | 0.004 | 0.0027 |
| VASP | r2scan+rvv10 | 600 | K4Au4Br16 | 31.302 | 13 | −459.49495 | 0.003 | 0.0018 |
